# A shear to the peak of the stress for S7: SrSn3PbTe9

Its self-consistent runs, the preliminary ones and those for corrections included. Energies and band edges depend on the cutoff and k-points, and different programs and functionals share no zero
| Program | Functional | Cutoff (eV) | Cell | Å³/atom | k-points | Energy (eV) | Pressure (GPa) | Largest force (eV/Å) |
| --- | --- | --- | --- | --- | --- | --- | --- | --- |
| Our DFT code | r2scan+rvv10 | 500 | Sr3Pb3Sn9Te27 | 32.545 | 19 | −289569.45158 | −0.001 | 0.0018 |
| Our DFT code | r2scan+rvv10 | 500 | Sr3Pb3Sn9Te27 | 32.545 | 38 | −289569.37257 | −0.017 | 0.1096 |
| Our DFT code | r2scan+rvv10 | 500 | Sr3Pb3Sn9Te27 | 32.505 | 38 | −289569.40613 | 0.003 | 0.0083 |
| Our DFT code | r2scan+rvv10 | 500 | Sr3Pb3Sn9Te27 | 32.505 | 28 | −289569.39363 | 0.037 | 0.0019 |
| Our DFT code | r2scan+rvv10 | 500 | Sr3Pb3Sn9Te27 | 32.830 | 28 | −289569.37306 | −0.317 | 0.0018 |
| Our DFT code | r2scan+rvv10 | 500 | Sr3Pb3Sn9Te27 | 32.830 | 28 | −289569.36221 | −0.283 | 0.0010 |
| Our DFT code | r2scan+rvv10 | 500 | Sr3Pb3Sn9Te27 | 32.830 | 28 | −289569.38307 | −0.272 | 0.0011 |
| Our DFT code | r2scan+rvv10 | 500 | Sr3Pb3Sn9Te27 | 32.505 | 28 | −289569.39191 | 0.048 | 0.0010 |
| Our DFT code | r2scan+rvv10 | 500 | Sr3Pb3Sn9Te27 | 32.505 | 28 | −289569.39249 | 0.037 | 0.0013 |
| Our DFT code | r2scan+rvv10 | 500 | Sr3Pb3Sn9Te27 | 32.528 | 28 | −289569.40665 | 0.053 | 0.0016 |
| Our DFT code | r2scan+rvv10 | 500 | Sr3Pb3Sn9Te27 | 32.573 | 28 | −289569.40720 | −0.016 | 0.0011 |
| Our DFT code | r2scan+rvv10 | 500 | Sr3Pb3Sn9Te27 | 32.563 | 28 | −289569.40745 | 0.003 | 0.0009 |
| Our DFT code | r2scan+rvv10 | 500 | Sr3Pb3Sn9Te27 | 32.562 | 28 | −289569.40745 | 0.002 | 0.0005 |
| Our DFT code | r2scan+rvv10 | 500 | Sr3Pb3Sn9Te27 | 32.716 | 28 | −289569.17360 | 0.205 | 0.0022 |
| Our DFT code | r2scan+rvv10 | 500 | Sr3Pb3Sn9Te27 | 32.756 | 28 | −289569.30976 | −0.148 | 0.0011 |
| Our DFT code | r2scan+rvv10 | 500 | Sr3Pb3Sn9Te27 | 32.659 | 28 | −289569.31924 | −0.027 | 0.0019 |
| Our DFT code | r2scan+rvv10 | 500 | Sr3Pb3Sn9Te27 | 32.642 | 28 | −289569.31990 | 0.004 | 0.0026 |
| Our DFT code | r2scan+rvv10 | 500 | Sr3Pb3Sn9Te27 | 32.643 | 28 | −289569.31998 | −0.001 | 0.0021 |
| Our DFT code | r2scan+rvv10 | 500 | Sr3Pb3Sn9Te27 | 32.751 | 28 | −289569.22125 | 0.004 | 0.0003 |
| Our DFT code | r2scan+rvv10 | 500 | Sr3Pb3Sn9Te27 | 32.793 | 28 | −289569.22732 | 0.001 | 0.0016 |
| Our DFT code | r2scan+rvv10 | 500 | Sr3Pb3Sn9Te27 | 32.800 | 28 | −289569.22749 | −0.003 | 0.0009 |
| Our DFT code | r2scan+rvv10 | 500 | Sr3Pb3Sn9Te27 | 32.798 | 28 | −289569.22750 | −0.000 | 0.0020 |
